# A search for spin spirals for F2-1: CaCu5P4O16

Its self-consistent runs. A gap that is reported also takes in k-points off these meshes
| Program | Functional | Cutoff (eV) | Cell | Å³/atom | k-points | Energy (eV) | Band edges on its mesh (eV) | Pressure (GPa) | Largest force (eV/Å) |
| --- | --- | --- | --- | --- | --- | --- | --- | --- | --- |
| Our DFT code | r2scan+rvv10 (spin) | 500 | Ca2Cu10P8O32 | 11.218 | 29 | −94214.88653 | 7.0464 8.3187 | 0.274 | 0.1672 |
| Our DFT code | r2scan+rvv10 (spin) | 500 | Ca2Cu10P8O32 | 11.218 | 29 | −94214.83354 | 6.9747 8.1969 | 0.261 | 0.1857 |
| Our DFT code | r2scan+rvv10 (spin) | 500 | Ca2Cu10P8O32 | 11.218 | 29 | −94214.82815 | 6.9878 8.1072 | 0.213 | 0.1597 |
| Our DFT code | r2scan+rvv10 (spin) | 500 | Ca2Cu10P8O32 | 11.218 | 29 | −94214.84681 | 6.9926 8.2286 | 0.249 | 0.1670 |
| Our DFT code | r2scan+rvv10 (spin) | 500 | Ca2Cu10P8O32 | 11.218 | 29 | −94214.84635 | 7.0397 8.1824 | 0.252 | 0.1866 |
| Our DFT code | r2scan+rvv10 (spin) | 500 | Ca2Cu10P8O32 | 11.218 | 29 | −94214.83649 | 6.9833 8.1368 | 0.232 | 0.1591 |
| Our DFT code | r2scan+rvv10 (spin) | 500 | Ca2Cu10P8O32 | 11.218 | 29 | −94214.83549 | 7.0373 8.1212 | 0.236 | 0.1311 |
| Our DFT code | r2scan+rvv10 (spin) | 500 | Ca2Cu10P8O32 | 11.218 | 29 | −94214.83725 | 6.9912 8.0810 | 0.248 | 0.1833 |
| Our DFT code | r2scan+rvv10 (spin) | 500 | Ca2Cu10P8O32 | 11.218 | 29 | −94214.84324 | 6.9684 8.1654 | 0.265 | 0.1826 |
| Our DFT code | r2scan+rvv10 (spin) | 500 | Ca2Cu10P8O32 | 11.218 | 29 | −94214.81525 | 6.9141 8.1608 | 0.250 | 0.1892 |
| Our DFT code | r2scan+rvv10 (spin) | 500 | Ca2Cu10P8O32 | 11.218 | 29 | −94214.83562 | 6.9267 8.1646 | 0.256 | 0.1665 |
| Our DFT code | r2scan+rvv10 (spin) | 500 | Ca2Cu10P8O32 | 11.218 | 29 | −94214.83379 | 7.0407 8.0946 | 0.224 | 0.1606 |
| Our DFT code | r2scan+rvv10 (spin) | 500 | Ca2Cu10P8O32 | 11.218 | 29 | −94214.76550 | 7.0036 8.0027 | 0.208 | 0.1082 |
